# Searches of neighbouring compositions: Cs5NaSb2O8

DFT here is VASP in r²SCAN+rVV10. “The potential” is a learned interatomic potential.

Cs8NaSb3O12, as DFT relaxed it:
P-1; a 8.899, b 8.906, c 14.738, α 90.9, β 107.4, γ 91.1
Cs 2i 0.237 0.008 0.986
Cs 2i 0.142 0.280 0.184
Cs 2i 0.441 0.980 0.333
Cs 2i 0.224 0.518 0.978
Cs 2i 0.563 0.700 0.164
Cs 2i 0.925 0.989 0.337
Cs 2i 0.698 0.286 0.499
Cs 2i 0.911 0.489 0.341
Na 2i 0.426 0.501 0.325
Sb 2i 0.081 0.760 0.159
Sb 2i 0.598 0.228 0.172
Sb 2i 0.758 0.745 0.502
O 2i 0.553 0.019 0.160
O 2i 0.557 0.305 0.283
O 2i 0.186 0.744 0.815
O 2i 0.130 0.963 0.195
O 2i 0.020 0.745 0.025
O 2i 0.477 0.323 0.061
O 2i 0.275 0.381 0.403
O 2i 0.253 0.634 0.211
O 2i 0.721 0.950 0.522
O 2i 0.380 0.323 0.617
O 2i 0.903 0.706 0.197
O 2i 0.970 0.733 0.501
Cs has 4 to 9 O at 2.83–3.71 Å; Na has 4 O at 2.27–2.30 Å; Sb has 4 O at 1.88–1.90 Å.

The relaxation of Cs8NaSb3O12 on the coarser k-mesh, printed by the script:
step   energy/eV  volume/Å³  force/(eV/Å)  pressure/GPa  cycles
   1  -801.55578   1109.556        0.3542         0.762      11
   2  -801.53249   1131.893        0.3511         0.126      22
   3  -801.60693   1114.114        0.0331         0.061      15
   4  -801.60806   1114.013        0.0288        -0.012      15

VASP's OSZICAR for Cs8NaSb3O12, on the final 3×3×2 k-mesh:
       N       E                     dE             d eps       ncg     rms          rms(c)
DAV:   1    -0.801567978244E+03   -0.80157E+03   -0.10068E+01  8520   0.207E+01    0.540E+00
DAV:   2    -0.801626237229E+03   -0.58259E-01   -0.12247E+00  9996   0.785E+00    0.388E+00
DAV:   3    -0.801620426048E+03    0.58112E-02   -0.26281E-01  9936   0.491E+00    0.140E+00
DAV:   4    -0.801616210566E+03    0.42155E-02   -0.58270E-02  9564   0.177E+00    0.117E+00
DAV:   5    -0.801615475689E+03    0.73488E-03   -0.11427E-02  9936   0.570E-01    0.767E-01
DAV:   6    -0.801615569935E+03   -0.94246E-04   -0.24015E-03  9360   0.248E-01    0.206E-01
DAV:   7    -0.801615532324E+03    0.37611E-04   -0.12840E-03  8640   0.234E-01    0.923E-02
DAV:   8    -0.801615525926E+03    0.63983E-05   -0.34697E-04  7428   0.693E-02    0.403E-02
DAV:   9    -0.801615502853E+03    0.23073E-04   -0.17867E-05  4392   0.779E-02    0.274E-02
DAV:  10    -0.801615504180E+03   -0.13268E-05   -0.72702E-05  5532   0.553E-02
   1 F= -.80161550E+03 E0= -.80161550E+03  d E =-.795833E-23

Cs6Na2Sb2O9, as DFT relaxed it:
P1; a 6.190, b 6.222, c 11.389, α 83.0, β 78.7, γ 79.1
Cs 0.839 0.260 0.772
Cs 0.923 0.784 0.603
Cs 0.402 0.270 0.591
Cs 0.540 0.775 0.395
Cs 0.695 0.185 0.112
Cs 0.234 0.719 0.153
Na 0.806 0.724 0.919
Na 0.291 0.235 0.915
Sb 0.332 0.746 0.828
Sb 0.006 0.267 0.350
O 0.126 0.539 0.820
O 0.500 0.522 0.929
O 0.874 0.470 0.235
O 0.939 0.987 0.340
O 0.087 0.935 0.926
O 0.539 0.953 0.833
O 0.892 0.353 0.508
O 0.398 0.778 0.653
O 0.320 0.255 0.317
Cs has 5 or 7 O at 2.85–3.55 Å; Na has 4 O at 2.24–2.44 Å; Sb has 4 or 5 O at 1.89–2.00 Å.

The relaxation of Cs6Na2Sb2O9 on the coarser k-mesh, printed by the script:
step   energy/eV  volume/Å³  force/(eV/Å)  pressure/GPa  cycles
   1  -298.89549    419.763        0.3326         0.698      11
   2  -298.88636    428.212        0.3063         0.123      11
   3   -298.9115    420.401        0.0364          0.08      13
   4  -298.91136    420.319        0.0263         0.014      11
   5   -298.9122    420.699        0.0112         0.041      14

VASP's OSZICAR for Cs6Na2Sb2O9, on the final 4×4×2 k-mesh:
       N       E                     dE             d eps       ncg     rms          rms(c)
DAV:   1    -0.299381404344E+03   -0.29938E+03   -0.77986E+00  7016   0.282E+01    0.678E+00
DAV:   2    -0.298921827722E+03    0.45958E+00   -0.21382E+00  7336   0.233E+01    0.349E+00
DAV:   3    -0.298918343103E+03    0.34846E-02   -0.26559E-01  7224   0.302E+00    0.160E+00
DAV:   4    -0.298914822802E+03    0.35203E-02   -0.32091E-02  7928   0.194E+00    0.100E+00
DAV:   5    -0.298913062767E+03    0.17600E-02   -0.55370E-03  7224   0.724E-01    0.260E-01
DAV:   6    -0.298912892764E+03    0.17000E-03   -0.26421E-03  7288   0.345E-01    0.103E-01
DAV:   7    -0.298912873646E+03    0.19118E-04   -0.57328E-04  6944   0.146E-01    0.468E-02
DAV:   8    -0.298912831048E+03    0.42598E-04   -0.11184E-04  6064   0.892E-02    0.200E-02
DAV:   9    -0.298912806977E+03    0.24071E-04   -0.16457E-05  3936   0.686E-02    0.206E-02
DAV:  10    -0.298912808233E+03   -0.12559E-05   -0.26934E-05  4688   0.586E-02
   1 F= -.29891281E+03 E0= -.29891281E+03  d E =-.110274E-27

Cs7Na2Sb3O12, as DFT relaxed it:
P21; a 8.677, b 9.042, c 14.224, α 90.0, β 107.5, γ 90.0
Cs 2a 0.972 0.760 0.800
Cs 2a 0.256 0.502 0.006
Cs 2a 0.746 0.509 0.974
Cs 2a 0.393 0.988 0.336
Cs 2a 0.792 0.252 0.479
Cs 2a 0.409 0.505 0.345
Cs 2a 0.379 0.235 0.827
Na 2a 0.092 0.467 0.677
Na 2a 0.086 0.038 0.666
Sb 2a 0.928 0.248 0.849
Sb 2a 0.224 0.253 0.496
Sb 2a 0.424 0.750 0.814
O 2a 0.877 0.584 0.573
O 2a 0.999 0.755 0.012
O 2a 0.333 0.563 0.771
O 2a 0.701 0.229 0.811
O 2a 0.447 0.248 0.509
O 2a 0.970 0.587 0.192
O 2a 0.363 0.254 0.195
O 2a 0.981 0.428 0.800
O 2a 0.177 0.255 0.618
O 2a 0.564 0.280 0.052
O 2a 0.304 0.897 0.728
O 2a 0.864 0.929 0.571
Cs has 6 to 8 O at 2.87–3.64 Å; Na has 4 O at 2.23–2.31 Å; Sb has 4 O at 1.88–1.89 Å.

The relaxation of Cs7Na2Sb3O12 on the coarser k-mesh, printed by the script:
step   energy/eV  volume/Å³  force/(eV/Å)  pressure/GPa  cycles
   1  -755.74894   1061.159         0.398         0.759      12
   2  -755.71582   1082.521        0.3912         0.079      15
   3  -755.80067   1062.153         0.043         0.076      14
   4  -755.79833   1064.844        0.0587         -0.06      19
   5  -755.80503   1064.121        0.0151         0.012      16

VASP's OSZICAR for Cs7Na2Sb3O12, on the final 3×3×2 k-mesh:
       N       E                     dE             d eps       ncg     rms          rms(c)
DAV:   1    -0.755849876233E+03   -0.75585E+03   -0.11203E+01  7365   0.214E+01    0.562E+00
DAV:   2    -0.755837729141E+03    0.12147E-01   -0.93016E-01  7905   0.702E+00    0.402E+00
DAV:   3    -0.755831238835E+03    0.64903E-02   -0.34382E-01  8100   0.488E+00    0.162E+00
DAV:   4    -0.755814132114E+03    0.17107E-01   -0.94752E-02  7455   0.260E+00    0.129E+00
DAV:   5    -0.755814580102E+03   -0.44799E-03   -0.10382E-02  8085   0.438E-01    0.118E+00
DAV:   6    -0.755815340271E+03   -0.76017E-03   -0.20028E-03  7425   0.576E-01    0.828E-01
DAV:   7    -0.755815002132E+03    0.33814E-03   -0.12480E-03  7470   0.413E-01    0.718E-01
DAV:   8    -0.755814398053E+03    0.60408E-03   -0.13609E-03  7800   0.452E-01    0.276E-01
DAV:   9    -0.755814371086E+03    0.26967E-04   -0.22573E-04  6060   0.585E-02    0.235E-01
DAV:  10    -0.755814310808E+03    0.60278E-04   -0.42122E-05  4065   0.102E-01    0.170E-01
DAV:  11    -0.755814287366E+03    0.23442E-04   -0.12556E-03  7800   0.300E-01    0.350E-02
DAV:  12    -0.755814279517E+03    0.78492E-05   -0.12650E-04  5775   0.589E-02
   1 F= -.75581428E+03 E0= -.75581428E+03  d E =-.449205E-17

Na2O, as DFT relaxed it:
Fm-3m; a 5.463, b 5.463, c 5.463, α 90.0, β 90.0, γ 90.0
Na 8c 0.250 0.750 0.750
O 4a 0.000 0.000 0.000
Na has 4 O at 2.37 Å.

The relaxation of Na2O on the coarser k-mesh, printed by the script:
step  energy/eV  volume/Å³  force/(eV/Å)  pressure/GPa  cycles
   1  -16.54407     41.302             0        -0.584       9
   2  -16.54499     40.481             0          0.53       9
   3  -16.54531     40.758             0         0.132      12

VASP's OSZICAR for Na2O, on the final 7×7×7 k-mesh:
       N       E                     dE             d eps       ncg     rms          rms(c)
DAV:   1    -0.165953028874E+02   -0.16595E+02   -0.11818E+00  1408   0.497E+00    0.127E+00
DAV:   2    -0.165501237624E+02    0.45179E-01   -0.33415E-01  2096   0.253E+00    0.532E-01
DAV:   3    -0.165468122273E+02    0.33115E-02   -0.11339E-02  1424   0.686E-01    0.208E-01
DAV:   4    -0.165456673819E+02    0.11448E-02   -0.19397E-03  1776   0.411E-01    0.237E-02
DAV:   5    -0.165456292550E+02    0.38127E-04   -0.11869E-04  1552   0.104E-01    0.124E-02
DAV:   6    -0.165455846640E+02    0.44591E-04   -0.19208E-05  1680   0.332E-02    0.632E-03
DAV:   7    -0.165455834149E+02    0.12491E-05   -0.13761E-06  1568   0.812E-03    0.695E-04
DAV:   8    -0.165455847154E+02   -0.13005E-05   -0.30237E-08  1296   0.150E-03    0.182E-04
DAV:   9    -0.165455848091E+02   -0.93731E-07   -0.62643E-09  1072   0.651E-04
   1 F= -.16545585E+02 E0= -.16545585E+02  d E =-.473334E-11

The lowest states of the two searches for Cs7Na2Sb3O12, in the potential:
group  atoms  Å³/atom  meV/atom
P21       48    22.11       0.0
P-1       48    21.74       0.1
P-1       48    21.74       0.1
P1        48    22.26       5.8
P1        48    22.16       6.1
P-1       48    22.15       6.6
P1        48    22.39       8.3
P1        48    22.16       9.0
P1        48    22.38      11.5
P-1       48    22.15      12.1
P1        48    22.44      12.2
P1        48    22.29      12.5

The lowest of them:
P21; a 8.702, b 8.989, c 14.233, α 90.0, β 107.6, γ 90.0
Cs 2a 0.969 0.762 0.801
Cs 2a 0.256 0.503 0.004
Cs 2a 0.747 0.510 0.975
Cs 2a 0.391 0.988 0.335
Cs 2a 0.792 0.252 0.480
Cs 2a 0.411 0.503 0.345
Cs 2a 0.382 0.235 0.826
Na 2a 0.092 0.468 0.679
Na 2a 0.087 0.037 0.667
Sb 2a 0.929 0.248 0.849
Sb 2a 0.223 0.254 0.496
Sb 2a 0.425 0.749 0.814
O 2a 0.876 0.585 0.574
O 2a 0.001 0.755 0.012
O 2a 0.335 0.560 0.773
O 2a 0.704 0.226 0.810
O 2a 0.445 0.249 0.509
O 2a 0.965 0.590 0.190
O 2a 0.365 0.252 0.195
O 2a 0.979 0.430 0.801
O 2a 0.177 0.255 0.617
O 2a 0.564 0.281 0.053
O 2a 0.305 0.894 0.728
O 2a 0.862 0.929 0.571
Cs has 6 to 8 O at 2.88–3.67 Å; Na has 4 O at 2.24–2.32 Å; Sb has 4 O at 1.87–1.88 Å.

The lowest states of the two searches for Cs8NaSb3O12, in the potential:
group  atoms  Å³/atom  meV/atom
P-1       48    23.12       0.0
P-1       48    23.20       0.3
P-1       48    23.20       0.3
P1        48    23.25       2.3
P1        48    23.25       2.3
P-1       48    23.23       3.0
P-1       48    23.25       3.0
P1        48    23.16       3.0
P1        48    23.16       3.0
P1        48    23.12       3.1
P1        48    23.09       6.4
P21       48    23.29       7.1

The lowest of them:
P-1; a 8.903, b 8.910, c 14.679, α 107.6, β 90.9, γ 91.1
Cs 2i 0.992 0.763 0.013
Cs 2i 0.723 0.861 0.815
Cs 2i 0.021 0.557 0.667
Cs 2i 0.481 0.774 0.021
Cs 2i 0.299 0.434 0.836
Cs 2i 0.013 0.070 0.664
Cs 2i 0.718 0.299 0.501
Cs 2i 0.512 0.091 0.658
Na 2i 0.500 0.575 0.676
Sb 2i 0.243 0.919 0.842
Sb 2i 0.774 0.402 0.828
Sb 2i 0.257 0.242 0.498
O 2i 0.982 0.447 0.840
O 2i 0.697 0.444 0.718
O 2i 0.254 0.814 0.186
O 2i 0.042 0.868 0.805
O 2i 0.255 0.983 0.977
O 2i 0.680 0.520 0.939
O 2i 0.614 0.729 0.596
O 2i 0.369 0.747 0.794
O 2i 0.055 0.282 0.477
O 2i 0.677 0.621 0.383
O 2i 0.298 0.093 0.802
O 2i 0.265 0.032 0.500
Cs has 4 to 9 O at 2.83–3.73 Å; Na has 4 O at 2.28–2.31 Å; Sb has 4 O at 1.87–1.89 Å.

The lowest states of the two searches for Cs9Na2Sb3O13, in the potential:
group  atoms  Å³/atom  meV/atom
P1        54    23.17       0.0
P1        27    23.63       1.7
P1        27    23.55       2.4
P1        54    23.68       4.7
C2        27    24.01       5.1
P1        54    23.49       5.3
P1        54    23.77       9.4
P1        54    23.71      10.6
P1        54    23.65      10.7
P1        54    23.71      10.7
P1        54    23.91      11.4
P1        54    23.67      11.5

The lowest of them:
P1; a 6.448, b 13.687, c 15.324, α 108.2, β 90.6, γ 102.2
Cs 0.957 0.903 0.628
Cs 0.569 0.197 0.952
Cs 0.703 0.457 0.754
Cs 0.095 0.257 0.774
Cs 0.730 0.584 0.055
Cs 0.251 0.587 0.215
Cs 0.230 0.566 0.937
Cs 0.512 0.862 0.308
Cs 0.452 0.859 0.031
Cs 0.011 0.843 0.187
Cs 0.040 0.070 0.096
Cs 0.636 0.208 0.510
Cs 0.669 0.393 0.199
Cs 0.140 0.266 0.335
Cs 0.315 0.578 0.461
Cs 0.416 0.875 0.791
Cs 0.858 0.634 0.617
Cs 0.081 0.022 0.438
Na 0.992 0.045 0.844
Na 0.721 0.416 0.439
Na 0.309 0.632 0.732
Na 0.397 0.825 0.528
Sb 0.516 0.093 0.696
Sb 0.132 0.331 0.045
Sb 0.867 0.766 0.874
Sb 0.576 0.119 0.249
Sb 0.206 0.379 0.586
Sb 0.854 0.693 0.376
O 0.603 0.237 0.711
O 0.151 0.329 0.167
O 0.317 0.723 0.121
O 0.041 0.672 0.827
O 0.906 0.869 0.814
O 0.797 0.058 0.272
O 0.056 0.191 0.964
O 0.927 0.833 0.002
O 0.283 0.071 0.766
O 0.437 0.009 0.572
O 0.928 0.405 0.031
O 0.396 0.399 0.018
O 0.140 0.768 0.397
O 0.636 0.262 0.323
O 0.220 0.451 0.714
O 0.295 0.725 0.625
O 0.822 0.566 0.403
O 0.690 0.779 0.450
O 0.739 0.054 0.746
O 0.127 0.232 0.557
O 0.761 0.658 0.252
O 0.322 0.051 0.284
O 0.548 0.110 0.124
O 0.001 0.419 0.525
O 0.474 0.418 0.544
O 0.584 0.686 0.850
Cs has 1 to 7 O at 2.65–3.50 Å; Na has 4 O at 2.22–2.41 Å; Sb has 4 O at 1.87–1.88 Å.

The lowest states of the two searches for Cs6NaSb3O11, in the potential:
group  atoms  Å³/atom  meV/atom
P1        42    20.97       0.0
P1        21    20.96       1.0
P1        21    21.09       1.4
P21       42    21.25       1.5
P-1       42    21.34       2.3
P1        21    21.91       2.8
P1        42    21.67      12.5
P1        42    22.34      13.3
P1        42    21.78      14.3
P1        42    22.35      14.9
P1        42    22.25      14.9
P1        21    22.27      15.3

The lowest of them:
P1; a 6.364, b 12.037, c 12.837, α 111.7, β 104.3, γ 90.0
Cs 0.154 0.465 0.032
Cs 0.695 0.326 0.117
Cs 0.013 0.731 0.803
Cs 0.039 0.390 0.705
Cs 0.249 0.196 0.209
Cs 0.858 0.704 0.504
Cs 0.686 0.966 0.032
Cs 0.230 0.826 0.117
Cs 0.599 0.231 0.804
Cs 0.473 0.890 0.705
Cs 0.768 0.697 0.209
Cs 0.451 0.203 0.504
Na 0.870 0.404 0.416
Na 0.353 0.904 0.415
Sb 0.572 0.580 0.890
Sb 0.295 0.569 0.355
Sb 0.477 0.532 0.617
Sb 0.126 0.080 0.890
Sb 0.865 0.069 0.355
Sb 0.947 0.032 0.617
O 0.391 0.641 0.522
O 0.741 0.507 0.576
O 0.784 0.196 0.307
O 0.233 0.422 0.526
O 0.788 0.711 0.975
O 0.478 0.666 0.756
O 0.299 0.608 0.920
O 0.466 0.450 0.293
O 0.563 0.453 0.737
O 0.999 0.515 0.312
O 0.115 0.979 0.974
O 0.938 0.141 0.522
O 0.100 0.922 0.526
O 0.329 0.696 0.307
O 0.643 0.007 0.576
O 0.428 0.108 0.920
O 0.086 0.166 0.756
O 0.994 0.210 0.975
O 0.117 0.014 0.311
O 0.982 0.953 0.737
O 0.631 0.950 0.294
O 0.667 0.479 0.975
Cs has 3 to 7 O at 2.83–3.49 Å; Na has 4 O at 2.33–2.47 Å; Sb has 4 or 5 O at 1.86–2.08 Å.

The lowest states of the two searches for Cs9NaSb4O15, in the potential:
group  atoms  Å³/atom  meV/atom
P1        58    22.60       0.0
P1        58    22.53       5.2
P1        58    23.26      37.2
P1        58    23.18      37.7
P1        58    22.93      37.9
P1        58    23.14      38.2
P1        58    24.16      40.5
P1        58    24.01      57.3
P1        58    24.07      60.3
P1        58    24.34      62.4
P1        58    23.96      64.0
P1        58    23.83      64.4

The lowest of them:
P1; a 6.712, b 13.701, c 14.933, α 91.3, β 99.8, γ 103.9
Cs 0.294 0.772 0.689
Cs 0.838 0.181 0.159
Cs 0.379 0.554 0.850
Cs 0.430 0.173 0.884
Cs 0.910 0.223 0.410
Cs 0.703 0.898 0.247
Cs 0.191 0.792 0.415
Cs 0.514 0.628 0.092
Cs 0.072 0.720 0.143
Cs 0.503 0.355 0.505
Cs 0.704 0.650 0.595
Cs 0.715 0.398 0.772
Cs 0.236 0.014 0.109
Cs 0.008 0.241 0.675
Cs 0.427 0.369 0.220
Cs 0.772 0.948 0.504
Cs 0.980 0.758 0.894
Cs 0.041 0.505 0.341
Na 0.582 0.965 0.774
Na 0.898 0.126 0.933
Sb 0.601 0.886 0.987
Sb 0.813 0.426 0.035
Sb 0.186 0.342 0.980
Sb 0.374 0.083 0.579
Sb 0.145 0.510 0.604
Sb 0.611 0.647 0.343
Sb 0.341 0.091 0.360
Sb 0.043 0.975 0.743
O 0.021 0.549 0.698
O 0.553 0.519 0.390
O 0.509 0.201 0.652
O 0.829 0.401 0.158
O 0.496 0.391 0.004
O 0.579 0.826 0.870
O 0.547 0.107 0.477
O 0.808 0.653 0.267
O 0.206 0.621 0.533
O 0.652 0.028 0.995
O 0.159 0.340 0.854
O 0.845 0.312 0.964
O 0.369 0.670 0.274
O 0.724 0.754 0.431
O 0.165 0.086 0.473
O 0.827 0.551 0.984
O 0.175 0.217 0.032
O 0.831 0.853 0.060
O 0.443 0.964 0.614
O 0.395 0.481 0.661
O 0.974 0.397 0.533
O 0.369 0.830 0.040
O 0.149 0.454 0.049
O 0.274 0.955 0.821
O 0.554 0.090 0.290
O 0.262 0.210 0.327
O 0.149 0.970 0.309
O 0.867 0.852 0.694
O 0.123 0.056 0.647
O 0.914 0.058 0.801
Cs has 5 to 7 O at 2.76–3.53 Å; Na has 3 or 4 O at 2.19–2.42 Å; Sb has 4 or 5 O at 1.85–2.21 Å.

The lowest states of the two searches for Cs6Na2Sb2O9, in the potential:
group  atoms  Å³/atom  meV/atom
P1        19    22.09       0.0
P1        19    21.96       0.2
P1        19    21.76       2.2
P1        19    21.77       2.2
Pc        38    21.84       3.1
Pc        38    21.93       3.9
P1        38    21.87       4.4
P21       38    21.90       4.8
P1        38    21.79       5.0
P1        19    21.83       5.9
P1        38    21.90       7.2
P1        38    22.17       7.2

The lowest of them:
P1; a 6.194, b 6.227, c 11.348, α 83.4, β 78.5, γ 79.1
Cs 0.841 0.257 0.772
Cs 0.922 0.781 0.603
Cs 0.404 0.271 0.592
Cs 0.542 0.776 0.395
Cs 0.694 0.192 0.113
Cs 0.229 0.718 0.153
Na 0.805 0.726 0.917
Na 0.291 0.237 0.913
Sb 0.331 0.747 0.827
Sb 0.008 0.264 0.352
O 0.127 0.541 0.819
O 0.500 0.525 0.926
O 0.876 0.466 0.239
O 0.939 0.987 0.341
O 0.088 0.935 0.925
O 0.538 0.954 0.832
O 0.895 0.349 0.509
O 0.394 0.781 0.652
O 0.320 0.251 0.317
Cs has 5 or 7 O at 2.85–3.56 Å; Na has 4 O at 2.24–2.44 Å; Sb has 4 or 5 O at 1.88–1.99 Å.
